# Tests for magnetic moments: Ca2GaBr3O10

The nominal charges in Ca2GaBr3O10 are Ca +2, Ga +1, Br +5 and O -2.

Our DFT code, spin-polarised r²SCAN, polymorph S1, seeded moments: parallel (some lines and columns)
Crystal: 32 atoms, lattice volume = 629.527 Å³
Starting moments: Σ|m| = 13.9 μB on 16 of 32 sites
SCF iter   1: F=-41653.152320 eV  dr2=1.39e3  M=0.299 μB ∫|m|=1.276 μB
SCF iter   2: F=-42972.178905 eV  dr2=1.97e1  M=16.000 μB ∫|m|=16.037 μB
SCF iter   9: F=-42981.175794 eV  dr2=5.16e-3  M=16.000 μB ∫|m|=16.565 μB
SCF iter  16: F=-42981.177164 eV  dr2=6.86e-7  M=16.000 μB ∫|m|=16.563 μB
SCF converged after 16 iterations
Magnetization: 16.0000 μB (122.0000 up, 106.0000 down)
Absolute magnetization: 16.5743 μB (∫|ρ↑−ρ↓|, with the PAW one-centre terms)
E sigma→0 (E₀):  -42981.177164 eV

Our DFT code, spin-polarised r²SCAN, polymorph S36, seeded moments: parallel (some lines and columns)
Crystal: 32 atoms, lattice volume = 659.254 Å³
Starting moments: Σ|m| = 13.94 μB on 16 of 32 sites
SCF iter   1: F=-41596.952192 eV  dr2=1.44e3  M=0.343 μB ∫|m|=1.288 μB
SCF iter   2: F=-42972.366462 eV  dr2=1.93e1  M=16.000 μB ∫|m|=16.040 μB
SCF iter   8: F=-42981.134305 eV  dr2=1.30e-2  M=16.000 μB ∫|m|=16.573 μB
SCF iter  15: F=-42981.138054 eV  dr2=4.11e-7  M=16.000 μB ∫|m|=16.570 μB
SCF converged after 15 iterations
Magnetization: 16.0000 μB (122.0000 up, 106.0000 down)
Absolute magnetization: 16.5812 μB (∫|ρ↑−ρ↓|, with the PAW one-centre terms)
E sigma→0 (E₀):  -42981.138054 eV

Our DFT code, spin-polarised r²SCAN, polymorph S4, seeded moments: parallel (some lines and columns)
Crystal: 32 atoms, lattice volume = 636.796 Å³
Starting moments: Σ|m| = 13.91 μB on 16 of 32 sites
SCF iter   1: F=-41643.582057 eV  dr2=1.40e3  M=0.300 μB ∫|m|=1.250 μB
SCF iter   2: F=-42972.143003 eV  dr2=1.97e1  M=16.000 μB ∫|m|=16.038 μB
SCF iter   8: F=-42981.160714 eV  dr2=1.42e-2  M=16.000 μB ∫|m|=16.574 μB
SCF iter  15: F=-42981.163643 eV  dr2=4.95e-7  M=16.000 μB ∫|m|=16.571 μB
SCF converged after 15 iterations
Magnetization: 16.0000 μB (122.0000 up, 106.0000 down)
Absolute magnetization: 16.5816 μB (∫|ρ↑−ρ↓|, with the PAW one-centre terms)
E sigma→0 (E₀):  -42981.163643 eV

Our DFT code, spin-polarised r²SCAN, polymorph S69, seeded moments: parallel (some lines and columns)
Crystal: 32 atoms, lattice volume = 659.402 Å³
Starting moments: Σ|m| = 13.93 μB on 16 of 32 sites
SCF iter   1: F=-41597.393178 eV  dr2=1.43e3  M=3.029 μB ∫|m|=3.561 μB
SCF iter   2: F=-42974.271841 eV  dr2=1.64e1  M=16.000 μB ∫|m|=16.052 μB
SCF iter   8: F=-42980.761834 eV  dr2=7.48e-3  M=16.000 μB ∫|m|=16.583 μB
SCF iter  15: F=-42980.764057 eV  dr2=3.18e-7  M=16.000 μB ∫|m|=16.579 μB
SCF converged after 15 iterations
Magnetization: 16.0000 μB (122.0000 up, 106.0000 down)
Absolute magnetization: 16.5904 μB (∫|ρ↑−ρ↓|, with the PAW one-centre terms)
E sigma→0 (E₀):  -42980.764057 eV

Our DFT code, spin-polarised r²SCAN, polymorph S12, seeded moments: parallel (some lines and columns)
Crystal: 64 atoms, lattice volume = 1304.493 Å³
Starting moments: Σ|m| = 27.84 μB on 32 of 64 sites
SCF iter   1: F=-83195.658533 eV  dr2=2.88e3  M=0.650 μB ∫|m|=2.533 μB
SCF iter   2: F=-85944.952731 eV  dr2=3.84e1  M=32.000 μB ∫|m|=32.076 μB
SCF iter   8: F=-85962.324886 eV  dr2=2.45e-2  M=32.000 μB ∫|m|=33.139 μB
SCF iter  15: F=-85962.331072 eV  dr2=8.58e-7  M=32.000 μB ∫|m|=33.134 μB
SCF converged after 15 iterations
Magnetization: 32.0000 μB (244.0000 up, 212.0000 down)
Absolute magnetization: 33.1559 μB (∫|ρ↑−ρ↓|, with the PAW one-centre terms)
E sigma→0 (E₀):  -85962.331072 eV

Our DFT code, spin-polarised r²SCAN, polymorph S14, seeded moments: parallel (some lines and columns)
Crystal: 64 atoms, lattice volume = 1298.680 Å³
Starting moments: Σ|m| = 27.85 μB on 32 of 64 sites
SCF iter   1: F=-83193.177462 eV  dr2=2.89e3  M=0.612 μB ∫|m|=2.500 μB
SCF iter   2: F=-85945.113786 eV  dr2=3.81e1  M=32.000 μB ∫|m|=32.079 μB
SCF iter   9: F=-85962.316605 eV  dr2=9.29e-3  M=32.000 μB ∫|m|=33.143 μB
SCF iter  16: F=-85962.319290 eV  dr2=1.29e-6  M=32.000 μB ∫|m|=33.139 μB
SCF converged after 16 iterations
Magnetization: 32.0000 μB (244.0000 up, 212.0000 down)
Absolute magnetization: 33.1609 μB (∫|ρ↑−ρ↓|, with the PAW one-centre terms)
E sigma→0 (E₀):  -85962.319290 eV

Our DFT code, spin-polarised r²SCAN, polymorph S2, seeded moments: parallel (some lines and columns)
Crystal: 32 atoms, lattice volume = 631.440 Å³
Starting moments: Σ|m| = 13.91 μB on 16 of 32 sites
SCF iter   1: F=-41649.026857 eV  dr2=1.39e3  M=0.308 μB ∫|m|=1.259 μB
SCF iter   2: F=-42972.205411 eV  dr2=1.96e1  M=16.000 μB ∫|m|=16.037 μB
SCF iter   9: F=-42981.176032 eV  dr2=4.98e-3  M=16.000 μB ∫|m|=16.564 μB
SCF iter  16: F=-42981.176819 eV  dr2=6.19e-7  M=16.000 μB ∫|m|=16.562 μB
SCF converged after 16 iterations
Magnetization: 16.0000 μB (122.0000 up, 106.0000 down)
Absolute magnetization: 16.5734 μB (∫|ρ↑−ρ↓|, with the PAW one-centre terms)
E sigma→0 (E₀):  -42981.176819 eV

Our DFT code, spin-polarised r²SCAN, polymorph S3, seeded moments: parallel (some lines and columns)
Crystal: 32 atoms, lattice volume = 638.936 Å³
Starting moments: Σ|m| = 13.93 μB on 16 of 32 sites
SCF iter   1: F=-41629.213544 eV  dr2=1.41e3  M=0.338 μB ∫|m|=1.279 μB
SCF iter   2: F=-42972.278672 eV  dr2=1.95e1  M=16.000 μB ∫|m|=16.039 μB
SCF iter   9: F=-42981.138191 eV  dr2=5.23e-3  M=16.000 μB ∫|m|=16.570 μB
SCF iter  16: F=-42981.139081 eV  dr2=6.29e-7  M=16.000 μB ∫|m|=16.568 μB
SCF converged after 16 iterations
Magnetization: 16.0000 μB (122.0000 up, 106.0000 down)
Absolute magnetization: 16.5788 μB (∫|ρ↑−ρ↓|, with the PAW one-centre terms)
E sigma→0 (E₀):  -42981.139081 eV

Our DFT code, spin-polarised r²SCAN, polymorph S5, seeded moments: parallel (some lines and columns)
Crystal: 32 atoms, lattice volume = 630.985 Å³
Starting moments: Σ|m| = 13.91 μB on 16 of 32 sites
SCF iter   1: F=-41645.090066 eV  dr2=1.40e3  M=0.250 μB ∫|m|=1.201 μB
SCF iter   2: F=-42972.137490 eV  dr2=1.97e1  M=16.000 μB ∫|m|=16.036 μB
SCF iter   9: F=-42981.152515 eV  dr2=5.92e-3  M=16.000 μB ∫|m|=16.562 μB
SCF iter  16: F=-42981.154188 eV  dr2=7.18e-7  M=16.000 μB ∫|m|=16.560 μB
SCF converged after 16 iterations
Magnetization: 16.0000 μB (122.0000 up, 106.0000 down)
Absolute magnetization: 16.5715 μB (∫|ρ↑−ρ↓|, with the PAW one-centre terms)
E sigma→0 (E₀):  -42981.154188 eV

Our DFT code, spin-polarised r²SCAN, polymorph S6, seeded moments: parallel (some lines and columns)
Crystal: 32 atoms, lattice volume = 633.839 Å³
Starting moments: Σ|m| = 13.92 μB on 16 of 32 sites
SCF iter   1: F=-41637.334239 eV  dr2=1.40e3  M=0.220 μB ∫|m|=1.190 μB
SCF iter   2: F=-42972.143266 eV  dr2=1.97e1  M=16.000 μB ∫|m|=16.036 μB
SCF iter   9: F=-42981.142988 eV  dr2=5.70e-3  M=16.000 μB ∫|m|=16.563 μB
SCF iter  16: F=-42981.144041 eV  dr2=7.09e-7  M=16.000 μB ∫|m|=16.561 μB
SCF converged after 16 iterations
Magnetization: 16.0000 μB (122.0000 up, 106.0000 down)
Absolute magnetization: 16.5717 μB (∫|ρ↑−ρ↓|, with the PAW one-centre terms)
E sigma→0 (E₀):  -42981.144041 eV

Our DFT code, spin-polarised r²SCAN, polymorph S7, seeded moments: parallel (some lines and columns)
Crystal: 32 atoms, lattice volume = 641.999 Å³
Starting moments: Σ|m| = 13.92 μB on 16 of 32 sites
SCF iter   1: F=-41620.967234 eV  dr2=1.42e3  M=0.344 μB ∫|m|=1.314 μB
SCF iter   2: F=-42972.261620 eV  dr2=1.95e1  M=16.000 μB ∫|m|=16.040 μB
SCF iter   9: F=-42981.144421 eV  dr2=5.81e-3  M=16.000 μB ∫|m|=16.572 μB
SCF iter  16: F=-42981.145559 eV  dr2=6.58e-7  M=16.000 μB ∫|m|=16.570 μB
SCF converged after 16 iterations
Magnetization: 16.0000 μB (122.0000 up, 106.0000 down)
Absolute magnetization: 16.5812 μB (∫|ρ↑−ρ↓|, with the PAW one-centre terms)
E sigma→0 (E₀):  -42981.145559 eV

Our DFT code, spin-polarised r²SCAN, polymorph S8, seeded moments: parallel (some lines and columns)
Crystal: 32 atoms, lattice volume = 648.712 Å³
Starting moments: Σ|m| = 13.92 μB on 16 of 32 sites
SCF iter   1: F=-41618.483669 eV  dr2=1.42e3  M=0.325 μB ∫|m|=1.301 μB
SCF iter   2: F=-42972.294861 eV  dr2=1.95e1  M=16.000 μB ∫|m|=16.038 μB
SCF iter   8: F=-42981.171297 eV  dr2=1.32e-2  M=16.000 μB ∫|m|=16.568 μB
SCF iter  15: F=-42981.174488 eV  dr2=4.35e-7  M=16.000 μB ∫|m|=16.565 μB
SCF converged after 15 iterations
Magnetization: 16.0000 μB (122.0000 up, 106.0000 down)
Absolute magnetization: 16.5765 μB (∫|ρ↑−ρ↓|, with the PAW one-centre terms)
E sigma→0 (E₀):  -42981.174488 eV
